# Self-consistent phonons for S1: Na5SbO

Its self-consistent runs, the preliminary ones and those for corrections included. Energies and band edges depend on the cutoff and k-points, and different programs and functionals share no zero. A gap that is reported also takes in k-points off these meshes
| Program | Functional | Cutoff (eV) | Cell | Å³/atom | k-points | Energy (eV) | Band edges on its mesh (eV) | Pressure (GPa) | Largest force (eV/Å) |
| --- | --- | --- | --- | --- | --- | --- | --- | --- | --- |
| Our DFT code | r2scan+rvv10 | 500 | Na20Sb4O4 | 21.218 | 8 | −58040.26262 | 4.0935 5.4451 | 0.156 | 0.0263 |
| Our DFT code | r2scan+rvv10 | 500 | Na20Sb4O4 | 21.327 | 8 | −58040.27099 | 4.0509 5.3952 | 0.001 | 0.0063 |
| Our DFT code | r2scan+rvv10 | 500 | Na20Sb4O4 | 21.327 | 22 | −58040.27802 | 4.0499 5.3948 | 0.005 | 0.0061 |
| Our DFT code | r2scan+rvv10 | 500 | Na20Sb4O4 | 21.327 | 8 | −58040.27691 | 4.0157 5.8438 | 0.006 | 0.0067 |
| Our DFT code | r2scan+rvv10 | 500 | Na40Sb8O8 | 22.597 | 4 | −116075.14936 | 3.6498 5.1683 | −0.476 | 3.7200 |
| Our DFT code | r2scan+rvv10 | 500 | Na40Sb8O8 | 22.597 | 4 | −116076.05868 | 3.6791 5.1805 | −0.368 | 2.0245 |
| Our DFT code | r2scan+rvv10 | 500 | Na40Sb8O8 | 22.597 | 4 | −116076.21830 | 3.6743 5.1815 | −0.440 | 1.4186 |
| Our DFT code | r2scan+rvv10 | 500 | Na40Sb8O8 | 22.597 | 4 | −116075.13214 | 3.6919 5.1823 | −0.109 | 10.5090 |
| Our DFT code | r2scan+rvv10 | 500 | Na40Sb8O8 | 22.597 | 4 | −116075.38816 | 3.7482 5.1718 | −0.275 | 2.0127 |
| Our DFT code | r2scan+rvv10 | 500 | Na40Sb8O8 | 22.597 | 4 | −116075.37510 | 3.6676 5.1747 | −0.411 | 2.8650 |
| Our DFT code | r2scan+rvv10 | 500 | Na40Sb8O8 | 22.597 | 4 | −116076.51182 | 3.6968 5.1740 | −0.475 | 1.1785 |
| Our DFT code | r2scan+rvv10 | 500 | Na40Sb8O8 | 22.597 | 4 | −116076.77798 | 3.6564 5.1907 | −0.589 | 1.1259 |
| Our DFT code | r2scan+rvv10 | 500 | Na40Sb8O8 | 22.597 | 4 | −116076.82809 | 3.6310 5.2001 | −0.578 | 2.1596 |
| Our DFT code | r2scan+rvv10 | 500 | Na40Sb8O8 | 22.597 | 4 | −116075.32700 | 3.6919 5.1861 | 0.105 | 1.9364 |
| Our DFT code | r2scan+rvv10 | 500 | Na40Sb8O8 | 22.597 | 4 | −116075.60264 | 3.6362 5.1916 | −0.470 | 2.0114 |
| Our DFT code | r2scan+rvv10 | 500 | Na40Sb8O8 | 22.597 | 4 | −116075.53272 | 3.6928 5.1831 | −0.412 | 1.3116 |
| Our DFT code | r2scan+rvv10 | 500 | Na40Sb8O8 | 22.597 | 4 | −116075.93701 | 3.7039 5.1453 | −0.679 | 1.7606 |
| Our DFT code | r2scan+rvv10 | 500 | Na40Sb8O8 | 22.597 | 4 | −116075.62804 | 3.7747 5.1579 | −0.527 | 1.8614 |
